# Inelastic neutron scattering: Sr3Y13Al4, polymorph S10

Sr3Y13Al4 is treated as an alloy, with no charges.

Inelastic neutron scattering of polymorph S10: peaks of a powder's coherent one-phonon spectrum at 20 K, from the learned potential's phonons, averaged over Q from 2 to 10 1/Å
A peak is a bin, 0.43 meV wide, that stands over three combined standard errors above the dip between it and any higher one. The search starts after the first bin that lies wholly above 0.1 THz, and at most the ten highest are listed.
| Energy (meV) | THz | S (fm² per meV and atom) | Standard error of S over ten batches of directions |
| --- | --- | --- | --- |
| 9.6 | 2.32 | 0.3233 | ±0.0055 |
| 13.8 | 3.35 | 0.2456 | ±0.0032 |
| 16.8 | 4.07 | 0.2053 | ±0.0037 |
| 20.2 | 4.89 | 0.0533 | ±0.0011 |
| 24.1 | 5.82 | 0.0122 | ±0.0005 |
| 25.3 | 6.13 | 0.0251 | ±0.0008 |
| 26.2 | 6.33 | 0.0342 | ±0.0016 |
| 27.9 | 6.75 | 0.0473 | ±0.0011 |
| 29.2 | 7.06 | 0.0641 | ±0.0012 |
| 30.5 | 7.36 | 0.0523 | ±0.0013 |

Limits and warnings
The bars cover the sampling alone. Incoherent scattering, absorption, scattering by several phonons and the modes' widths are left out, as is which Q and E an instrument can reach.
With the force constants interpolated between the supercell's own wave vectors, S10 has imaginary modes down to 0.60i THz, which are left out of any sum that meets them. At q = (0, 1/2, 0) in the conventional cell's reciprocal axes, interpolation gives 0.60i THz, and a supercell that holds that wave vector gives 0.60i THz. So the structure may distort when cold, and values that hang on the lowest modes are unsure.

Wall time and hardware
The phonons, the pair distributions and the neutron spectra together, in the learned potential, for S10 (60 atoms in the cell): 140 s on one H100 and 20 CPU cores, both shared with up to five other calculations.
